# HSE06 under pressure for S2: RbXeF3

Its self-consistent runs, the preliminary ones and those for corrections included. Energies and band edges depend on the cutoff and k-points, and different programs and functionals share no zero. A gap that is reported also takes in k-points off these meshes
| Program | Functional | Cutoff (eV) | Cell | Å³/atom | k-points | Energy (eV) | Band edges on its mesh (eV) | Pressure (GPa) | Largest force (eV/Å) |
| --- | --- | --- | --- | --- | --- | --- | --- | --- | --- |
| Our DFT code | r2scan+rvv10 | 500 | Rb4Xe4F12 | 20.596 | 27 | −44460.21441 | 2.6634 4.4965 | −0.075 | 0.0006 |
| Our DFT code | r2scan+rvv10 | 500 | Rb4Xe4F12 | 20.803 | 27 | −44460.20456 | 2.5823 4.3957 | −0.360 | 0.0006 |
| Our DFT code | r2scan+rvv10 | 500 | Rb4Xe4F12 | 20.803 | 27 | −44460.20716 | 2.5906 4.4156 | −0.308 | 0.0013 |
| Our DFT code | r2scan+rvv10 | 500 | Rb4Xe4F12 | 20.803 | 27 | −44460.20905 | 2.5963 4.3902 | −0.254 | 0.0004 |
| Our DFT code | r2scan+rvv10 | 500 | Rb4Xe4F12 | 20.188 | 27 | −44460.20648 | 2.8099 4.6968 | 0.394 | 0.0016 |
| Our DFT code | r2scan+rvv10 | 500 | Rb4Xe4F12 | 21.012 | 27 | −44460.19977 | 2.5216 4.3005 | −0.487 | 0.0011 |
| Our DFT code | hse06 | 500 | Rb4Xe4F12 | 20.596 | 12 | −44382.15057 | 1.7206 4.9003 |  |  |
| Our DFT code | r2scan+rvv10 | 500 | Rb4Xe4F12 | 20.188 | 12 | −44460.20632 | 2.8098 4.7009 |  |  |
| Our DFT code | r2scan+rvv10 | 500 | Rb4Xe4F12 | 20.596 | 12 | −44460.21433 | 2.6633 4.5028 |  |  |
| Our DFT code | r2scan+rvv10 | 500 | Rb4Xe4F12 | 21.012 | 10 | −44460.19971 | 2.5215 4.2877 |  |  |
| Our DFT code | hse06 | 500 | Rb4Xe4F12 | 20.188 | 12 | −44382.05595 | 1.8745 5.1339 |  |  |
| Our DFT code | hse06 | 500 | Rb4Xe4F12 | 20.596 | 12 | −44382.17188 | 1.7300 4.9367 |  |  |
| Our DFT code | hse06 | 500 | Rb4Xe4F12 | 21.012 | 12 | −44382.26495 | 1.5902 4.7434 |  |  |
